# A search under pressure: LiGaPdI4

DFT here is VASP in r²SCAN+rVV10.

S1 at 5 GPa, as DFT relaxed it:
P4322; a 8.055, b 8.055, c 11.347, α 90.0, β 90.0, γ 90.0
Li 4b 0.500 0.759 0.500
Ga 4a 0.282 0.000 0.250
Pd 4c 0.967 0.033 0.875
I 8d 0.251 0.515 0.500
I 8d 0.282 0.035 0.518
Li has 6 I at 2.81–2.84 Å; Ga has 4 I at 2.60–3.06 Å; Pd has 4 I at 2.64–2.86 Å; Ga–Pd contacts of 2.47 Å.

VASP's OSZICAR for S1 at 5 GPa, and the stress from its OUTCAR, to which the script adds a correction for the finite basis (the Pulay stress):
       N       E                     dE             d eps       ncg     rms          rms(c)
DAV:   1    -0.551835049512E+03   -0.55184E+03   -0.71870E+00  2712   0.130E+01    0.679E+00
DAV:   2    -0.551735445344E+03    0.99604E-01   -0.67759E-01  3064   0.951E+00    0.472E+00
DAV:   3    -0.551751218313E+03   -0.15773E-01   -0.18987E-01  3072   0.314E+00    0.347E+00
DAV:   4    -0.551759421489E+03   -0.82032E-02   -0.59602E-02  3536   0.707E-01    0.307E+00
DAV:   5    -0.551762724733E+03   -0.33032E-02   -0.44808E-02  3344   0.823E-01    0.195E+00
DAV:   6    -0.551761916949E+03    0.80778E-03   -0.78961E-03  3232   0.552E-01    0.868E-01
DAV:   7    -0.551760965338E+03    0.95161E-03   -0.16600E-03  3120   0.249E-01    0.379E-01
DAV:   8    -0.551761549814E+03   -0.58448E-03   -0.87646E-04  3224   0.886E-02    0.636E-01
DAV:   9    -0.551761946552E+03   -0.39674E-03   -0.18903E-04  2672   0.604E-02    0.108E+00
DAV:  10    -0.551761771022E+03    0.17553E-03   -0.42489E-05  2072   0.419E-02    0.951E-01
DAV:  11    -0.551761087916E+03    0.68311E-03   -0.12250E-04  2824   0.813E-02    0.225E-01
DAV:  12    -0.551761075387E+03    0.12529E-04   -0.19511E-05  1848   0.181E-02    0.212E-01
DAV:  13    -0.551761079233E+03   -0.38466E-05   -0.25237E-06  1680   0.107E-02
   1 F= -.55176108E+03 E0= -.55176108E+03  d E =-.277864E-37
  in kB      45.22740    45.22740    47.77039     0.00000     0.00000    -0.00000
  external pressure =       46.08 kB  Pullay stress =        0.00 kB

S15 at 5 GPa, as DFT relaxed it:
P2; a 7.989, b 8.043, c 11.492, α 90.0, β 90.2, γ 90.0
Li 2e 0.246 0.995 0.750
Li 1d 0.500 0.264 0.500
Li 1a 0.000 0.225 0.000
Ga 1a 0.000 0.779 0.000
Ga 2e 0.284 0.508 0.752
Ga 1b 0.000 0.224 0.500
Pd 2e 0.968 0.471 0.374
Pd 2e 0.970 0.533 0.126
I 2e 0.483 0.251 0.750
I 2e 0.510 0.751 0.247
I 2e 0.750 0.018 0.498
I 2e 0.254 0.979 0.998
I 2e 0.965 0.783 0.732
I 2e 0.717 0.466 0.984
I 2e 0.281 0.539 0.483
I 2e 0.042 0.216 0.238
Li has 6 I at 2.76–2.98 Å; Ga has 3 or 4 I at 2.56–3.09 Å; Pd has 4 I at 2.64–2.91 Å; Ga–Pd contacts of 2.47 Å.

VASP's OSZICAR for S15 at 5 GPa, and the stress from its OUTCAR, to which the script adds a correction for the finite basis (the Pulay stress):
       N       E                     dE             d eps       ncg     rms          rms(c)
DAV:   1    -0.551532296324E+03   -0.55153E+03   -0.70390E+00  3544   0.129E+01    0.679E+00
DAV:   2    -0.551467854738E+03    0.64442E-01   -0.62717E-01  4088   0.898E+00    0.459E+00
DAV:   3    -0.551482533494E+03   -0.14679E-01   -0.16616E-01  4080   0.350E+00    0.349E+00
DAV:   4    -0.551488437808E+03   -0.59043E-02   -0.61143E-02  4728   0.135E+00    0.300E+00
DAV:   5    -0.551492030682E+03   -0.35929E-02   -0.38611E-02  4480   0.670E-01    0.216E+00
DAV:   6    -0.551490581030E+03    0.14497E-02   -0.91118E-03  4512   0.432E-01    0.602E-01
DAV:   7    -0.551491202128E+03   -0.62110E-03   -0.38586E-03  4176   0.611E-01    0.104E+00
DAV:   8    -0.551491678104E+03   -0.47598E-03   -0.15519E-03  4016   0.118E-01    0.145E+00
DAV:   9    -0.551491244247E+03    0.43386E-03   -0.48157E-04  4112   0.114E-01    0.954E-01
DAV:  10    -0.551490908236E+03    0.33601E-03   -0.13524E-04  3512   0.149E-01    0.737E-01
DAV:  11    -0.551490570561E+03    0.33768E-03   -0.10653E-04  3448   0.569E-02    0.391E-01
DAV:  12    -0.551490445755E+03    0.12481E-03   -0.11376E-05  2232   0.352E-02    0.272E-01
DAV:  13    -0.551490367977E+03    0.77778E-04   -0.64708E-05  3160   0.664E-02    0.222E-01
DAV:  14    -0.551490376714E+03   -0.87365E-05   -0.17427E-05  2480   0.173E-02    0.228E-01
DAV:  15    -0.551490378054E+03   -0.13402E-05   -0.23640E-06  2200   0.105E-02
   1 F= -.55149038E+03 E0= -.55149038E+03  d E =-.547135E-41
  in kB      45.15207    45.32689    47.43169     0.00000     0.00000     0.05946
  external pressure =       45.97 kB  Pullay stress =        0.00 kB

S23 at 5 GPa, as DFT relaxed it:
Pm; a 6.644, b 7.835, c 7.103, α 90.0, β 93.1, γ 90.0
Li 2c 0.987 0.248 0.992
Ga 1a 0.888 0.000 0.490
Ga 1b 0.028 0.500 0.408
Pd 2c 0.081 0.751 0.604
I 1b 0.745 0.500 0.151
I 1a 0.254 0.000 0.839
I 1b 0.261 0.500 0.837
I 1a 0.740 0.000 0.150
I 2c 0.280 0.754 0.292
I 2c 0.694 0.746 0.674
Li has 6 I at 2.81–2.94 Å; Ga has 3 I at 2.55–2.76 Å; Pd has 4 I at 2.64–2.80 Å; Ga–Pd contacts of 2.43–2.45 Å.

VASP's OSZICAR for S23 at 5 GPa, and the stress from its OUTCAR, to which the script adds a correction for the finite basis (the Pulay stress):
       N       E                     dE             d eps       ncg     rms          rms(c)
DAV:   1    -0.275730942992E+03   -0.27573E+03   -0.32474E+00  3804   0.102E+01    0.397E+00
DAV:   2    -0.275738555682E+03   -0.76127E-02   -0.35918E-01  5976   0.468E+00    0.425E+00
DAV:   3    -0.275744653801E+03   -0.60981E-02   -0.45428E-02  5648   0.104E+00    0.379E+00
DAV:   4    -0.275752233154E+03   -0.75794E-02   -0.44291E-02  6064   0.207E+00    0.256E+00
DAV:   5    -0.275750931924E+03    0.13012E-02   -0.13726E-02  5816   0.126E+00    0.185E+00
DAV:   6    -0.275750973476E+03   -0.41552E-04   -0.61462E-03  5848   0.585E-01    0.482E-01
DAV:   7    -0.275750534160E+03    0.43932E-03   -0.19109E-03  5924   0.432E-01    0.611E-01
DAV:   8    -0.275750114375E+03    0.41979E-03   -0.30531E-03  5552   0.508E-01    0.617E-01
DAV:   9    -0.275750253520E+03   -0.13914E-03   -0.78525E-04  5420   0.269E-01    0.131E-01
DAV:  10    -0.275750281444E+03   -0.27924E-04   -0.14382E-04  5104   0.388E-02    0.218E-01
DAV:  11    -0.275750266055E+03    0.15389E-04   -0.15900E-05  4212   0.210E-02    0.203E-01
DAV:  12    -0.275750287733E+03   -0.21678E-04   -0.40473E-06  3296   0.251E-02    0.236E-01
DAV:  13    -0.275750509602E+03   -0.22187E-03   -0.22399E-04  5292   0.160E-01    0.513E-01
DAV:  14    -0.275750446818E+03    0.62784E-04   -0.40969E-05  4712   0.492E-02    0.447E-01
DAV:  15    -0.275750368818E+03    0.77999E-04   -0.94051E-06  3516   0.385E-02    0.336E-01
DAV:  16    -0.275750271166E+03    0.97653E-04   -0.42807E-05  4648   0.427E-02    0.165E-01
DAV:  17    -0.275750263007E+03    0.81582E-05   -0.41657E-06  2988   0.115E-02    0.147E-01
DAV:  18    -0.275750250367E+03    0.12641E-04   -0.98725E-07  2872   0.883E-03    0.125E-01
DAV:  19    -0.275750210128E+03    0.40239E-04   -0.27248E-06  2764   0.228E-02    0.538E-02
DAV:  20    -0.275750196844E+03    0.13283E-04   -0.51593E-06  3240   0.921E-03    0.246E-02
DAV:  21    -0.275750192238E+03    0.46057E-05   -0.98996E-07  2804   0.996E-03    0.157E-02
DAV:  22    -0.275750189325E+03    0.29137E-05   -0.70736E-07  2800   0.563E-03
   1 F= -.27575019E+03 E0= -.27575019E+03  d E =-.760795E-12
  in kB      48.02307    44.62814    48.09701     0.00000     0.00000    -0.10868
  external pressure =       46.92 kB  Pullay stress =        0.00 kB

LiGaI4 at 5 GPa, as DFT relaxed it:
P21/c; a 7.615, b 6.755, c 13.655, α 90.0, β 92.5, γ 90.0
Li 4e 0.363 0.490 0.125
Ga 4e 0.197 0.326 0.903
I 4e 0.554 0.843 0.185
I 4e 0.822 0.657 0.434
I 4e 0.314 0.676 0.937
I 4e 0.079 0.818 0.702
Li has 6 I at 2.75–2.90 Å; Ga has 4 I at 2.50–2.56 Å.

VASP's OSZICAR for LiGaI4 at 5 GPa, and the stress from its OUTCAR, to which the script adds a correction for the finite basis (the Pulay stress):
       N       E                     dE             d eps       ncg     rms          rms(c)
DAV:   1    -0.467943826378E+03   -0.46794E+03   -0.62559E+00  3360   0.116E+01    0.737E+00
DAV:   2    -0.467925875464E+03    0.17951E-01   -0.48076E-01  4592   0.428E+00    0.508E+00
DAV:   3    -0.467939140239E+03   -0.13265E-01   -0.10151E-01  4848   0.142E+00    0.308E+00
DAV:   4    -0.467941935936E+03   -0.27957E-02   -0.23968E-02  5080   0.583E-01    0.232E+00
DAV:   5    -0.467939767409E+03    0.21685E-02   -0.37321E-03  4728   0.249E-01    0.415E-01
DAV:   6    -0.467940040666E+03   -0.27326E-03   -0.13612E-03  3848   0.145E-01    0.336E-01
DAV:   7    -0.467940030559E+03    0.10108E-04   -0.10378E-04  4704   0.302E-02    0.356E-01
DAV:   8    -0.467940033794E+03   -0.32351E-05   -0.49873E-06  2592   0.908E-03
   1 F= -.46794003E+03 E0= -.46794003E+03  d E =-.366404E-23
  in kB      48.95845    49.16142    49.32726     0.00000     0.00000     0.22724
  external pressure =       49.15 kB  Pullay stress =        0.00 kB

GaPd2 at 5 GPa, as DFT relaxed it:
Pnma; a 5.439, b 4.017, c 7.721, α 90.0, β 90.0, γ 90.0
Ga 4c 0.702 0.750 0.393
Pd 4c 0.664 0.750 0.066
Pd 4c 0.542 0.750 0.709
Ga has 10 neighbours at 2.52–2.94 Å; Pd has 13 neighbours at 2.52–2.96 Å.

VASP's OSZICAR for GaPd2 at 5 GPa, and the stress from its OUTCAR, to which the script adds a correction for the finite basis (the Pulay stress):
       N       E                     dE             d eps       ncg     rms          rms(c)
DAV:   1    -0.220641684422E+03   -0.22064E+03   -0.40862E+00 21824   0.221E+01    0.629E+00
DAV:   2    -0.220403010203E+03    0.23867E+00   -0.24922E+00 21448   0.243E+01    0.504E+00
DAV:   3    -0.220235316801E+03    0.16769E+00   -0.50630E-01 20592   0.113E+01    0.311E+00
DAV:   4    -0.220249588040E+03   -0.14271E-01   -0.16794E-01 21768   0.238E+00    0.338E+00
DAV:   5    -0.220251974801E+03   -0.23868E-02   -0.22517E-02 24696   0.664E-01    0.365E+00
DAV:   6    -0.220249870950E+03    0.21039E-02   -0.44802E-03 21020   0.968E-01    0.465E+00
DAV:   7    -0.220249967901E+03   -0.96951E-04   -0.13233E-02 22920   0.785E-01    0.238E+00
DAV:   8    -0.220250583072E+03   -0.61517E-03   -0.36754E-03 23468   0.294E-01    0.408E+00
DAV:   9    -0.220249643560E+03    0.93951E-03   -0.31122E-03 22448   0.335E-01    0.178E+00
DAV:  10    -0.220249761805E+03   -0.11824E-03   -0.84310E-04 22876   0.283E-01    0.109E+00
DAV:  11    -0.220249927030E+03   -0.16523E-03   -0.44523E-04 24800   0.147E-01    0.692E-01
DAV:  12    -0.220250031453E+03   -0.10442E-03   -0.72949E-05 20472   0.512E-02    0.620E-01
DAV:  13    -0.220250319270E+03   -0.28782E-03   -0.22550E-04 22096   0.155E-01    0.671E-01
DAV:  14    -0.220250182857E+03    0.13641E-03   -0.59982E-05 21480   0.704E-02    0.454E-01
DAV:  15    -0.220249948886E+03    0.23397E-03   -0.32409E-05 12060   0.375E-02    0.297E-02
DAV:  16    -0.220249950905E+03   -0.20190E-05   -0.29441E-06 10232   0.198E-02
   1 F= -.22024995E+03 E0= -.22023724E+03  d E =-.254258E-01
  in kB      36.83831    39.11202    35.76641    -0.00000     0.00000     0.00000
  external pressure =       37.24 kB  Pullay stress =        0.00 kB

LiI at 5 GPa, as DFT relaxed it:
P63/mmc; a 4.001, b 4.001, c 6.565, α 90.0, β 90.0, γ 120.0
Li 2a 0.000 0.000 0.000
I 2c 0.333 0.667 0.250
Li has 6 I at 2.83 Å.

VASP's OSZICAR for LiI at 5 GPa, and the stress from its OUTCAR, to which the script adds a correction for the finite basis (the Pulay stress):
       N       E                     dE             d eps       ncg     rms          rms(c)
DAV:   1    -0.620678687970E+02   -0.62068E+02   -0.63901E-01  1312   0.526E+00    0.216E+00
DAV:   2    -0.620740600730E+02   -0.61913E-02   -0.17859E-02  1496   0.939E-01    0.135E+00
DAV:   3    -0.620789025967E+02   -0.48425E-02   -0.83969E-03  1296   0.106E+00    0.195E-01
DAV:   4    -0.620792232339E+02   -0.32064E-03   -0.22514E-04  1656   0.137E-01    0.984E-02
DAV:   5    -0.620793997807E+02   -0.17655E-03   -0.71296E-05  1368   0.805E-02    0.183E-02
DAV:   6    -0.620794083742E+02   -0.85936E-05   -0.17889E-06  1488   0.802E-03    0.107E-02
DAV:   7    -0.620794045587E+02    0.38156E-05   -0.99420E-07  1112   0.643E-03    0.304E-03
DAV:   8    -0.620794013078E+02    0.32509E-05   -0.17489E-07   776   0.261E-03    0.691E-04
DAV:   9    -0.620794020903E+02   -0.78253E-06   -0.18392E-08   712   0.137E-03
   1 F= -.62079402E+02 E0= -.62079402E+02  d E =-.530361E-31
  in kB      49.01484    49.01484    49.28388    -0.00000     0.00000     0.00000
  external pressure =       49.10 kB  Pullay stress =        0.00 kB
